# Phonons of ZnF2 in DFT: CsZnCuF4

Calculated with VASP (r²SCAN+rVV10) and phonopy.

## The displacements

| Run | Atom | Displacement (Å) | Energy above the undisplaced cell (meV) | Restoring force over displacement (eV/Å²) | Electronic steps |
| --- | --- | --- | --- | --- | --- |
| 1 | F 1 | 0.0166 0.0000 0.0111 | 0.04 | 7.097 | 13 |
| 2 | Zn 65 | 0.0166 0.0000 0.0111 | 0.85 | 11.261 | 11 |
| 3 | F 1 | −0.0166 0.0000 −0.0111 | 0.04 | 7.314 | 13 |
| 4 | Zn 65 | −0.0166 0.0000 −0.0111 | 0.84 | 11.262 | 12 |

## The run that the report quotes

```
DAV:   6    -0.702010904238E+03    0.18999E-02   -0.23381E-02  1616   0.244E+00    0.837E-02
DAV:   7    -0.702011070359E+03   -0.16612E-03   -0.30318E-03  1328   0.612E-01    0.503E-02
DAV:   8    -0.702011056657E+03    0.13702E-04   -0.44442E-04  1736   0.301E-01    0.322E-02
DAV:   9    -0.702010665766E+03    0.39089E-03   -0.22340E-04  1632   0.425E-01    0.676E-03
DAV:  10    -0.702010737979E+03   -0.72213E-04   -0.32968E-04  1232   0.152E-01    0.105E-02
DAV:  11    -0.702010735853E+03    0.21256E-05   -0.36106E-05   952   0.776E-02    0.450E-03
DAV:  12    -0.702010734047E+03    0.18059E-05   -0.24384E-06   624   0.295E-02
   1 F= -.70201073E+03 E0= -.70201073E+03  d E =-.769826E-15
```

```
  FREE ENERGIE OF THE ION-ELECTRON SYSTEM (eV)
  ---------------------------------------------------
  free  energy   TOTEN  =      -702.01073405 eV

  energy  without entropy=     -702.01073405  energy(sigma->0) =     -702.01073405
 POSITION                                       TOTAL-FORCE (eV/Angst)
 -----------------------------------------------------------------------------------
      0.92310     -8.45023      6.25060        -0.003989     -0.002796     -0.001903
      0.92310      0.92310      3.12530        -0.003951     -0.005785      0.001134
      0.92310      0.92310      6.25060        -0.001708     -0.001689      0.000733
      0.92310      0.92310      9.37590        -0.001321      0.000369      0.000225
      5.60977      0.92310     12.50120         0.000416     -0.001390     -0.000332
      5.60977     -8.45023      9.37590         0.001690     -0.000186      0.000688
      5.60977      0.92310      6.25060         0.002715      0.002588      0.000292
      5.60977      0.92310      9.37590         0.001105      0.000838     -0.000424
      0.92310     -3.76356      6.25060        -0.009289     -0.001642     -0.012792
      0.92310     -3.76356      9.37590        -0.030974     -0.022815     -0.039248
      0.92310      5.60977      6.25060        -0.000245      0.000388      0.005833
      0.92310     -3.76356      3.12530        -0.001661     -0.001081      0.001597
      5.60977     -3.76356      6.25060         0.000988      0.000189     -0.001398
      5.60977     -3.76356      9.37590         0.003350      0.001094      0.002404
      5.60977     -3.76356     12.50120         0.006642      0.000761      0.003079
      5.60977      5.60977      9.37590         0.003291      0.000686     -0.003848
      1.42023     -6.10690      7.81325        -0.036052      0.028965     -0.007264
      1.42023      3.26644      4.68795         0.002487     -0.005169      0.007415
      1.42023      3.26644      7.81325         0.000128     -0.000014      0.001459
      1.42023      3.26644     10.93855        -0.006316      0.003240     -0.001598
      6.10690      3.26644     14.06385         0.002252     -0.001409      0.001371
      6.10690     -6.10690     10.93855         0.006014     -0.000903      0.005333
      6.10690      3.26644      7.81325         0.005847      0.002571     -0.005137
      6.10690      3.26644     10.93855        -0.000361     -0.000125     -0.001492
      1.42023     -1.42023      7.81325        -0.002564      0.005182     -0.004797
      1.42023     -1.42023     10.93855        -0.000719      0.004547      0.003956
      1.42023      7.95311      7.81325         0.000522     -0.000941      0.001220
      1.42023     -1.42023      4.68795        -0.000486     -0.001243     -0.000268
      6.10690     -1.42023      7.81325         0.001027      0.000093      0.000379
      6.10690     -1.42023     10.93855         0.002253     -0.002295      0.001765
      6.10690     -1.42023     14.06385         0.005509     -0.006208     -0.000633
      6.10690      7.95311     10.93855         0.000163      0.000215     -0.001379
      3.76356     -5.60977      6.25060         0.004328      0.001622     -0.004142
      3.76356     -5.60977      9.37590         0.007263      0.001307      0.002917
      3.76356      3.76356      6.25060         0.003617      0.001522      0.002445
      3.76356      3.76356      9.37590         0.001828      0.001174     -0.001194
      8.45023      3.76356     12.50120        -0.001039     -0.000252      0.002170
      8.45023     -5.60977      9.37590         0.000197      0.001146      0.005430
      8.45023     -5.60977     12.50120        -0.033272     -0.025980     -0.044495
      8.45023      3.76356      9.37590        -0.008817     -0.000794     -0.013109
      3.76356     -0.92310      6.25060         0.001650      0.001503     -0.000790
      3.76356     -0.92310      9.37590         0.003056      0.002928      0.000775
      3.76356     -0.92310     12.50120         0.002116      0.000270      0.000352
      3.76356     -0.92310      3.12530         0.000950     -0.000745     -0.000341
      8.45023     -0.92310      6.25060        -0.000643      0.001194      0.000466
      8.45023     -0.92310      9.37590        -0.001273     -0.001087      0.000729
      8.45023     -0.92310     12.50120        -0.003413     -0.004808      0.001093
      8.45023     -0.92310     15.62650        -0.003403     -0.001702     -0.002283
      3.26644     -7.95311      7.81325         0.005356     -0.005750     -0.000371
      3.26644      1.42023      4.68795         0.002166     -0.001528      0.002008
      3.26644      1.42023      7.81325         0.000439      0.000978      0.000061
      3.26644      1.42023     10.93855        -0.000036      0.000335     -0.001283
      7.95311      1.42023     14.06385        -0.000156     -0.000445      0.001409
      7.95311     -7.95311     10.93855        -0.001700      0.005409      0.003964
      7.95311      1.42023      7.81325        -0.003108      0.005710     -0.005061
      7.95311      1.42023     10.93855        -0.000937     -0.000901     -0.000055
      3.26644     -3.26644      7.81325         0.005386      0.003143     -0.004735
      3.26644     -3.26644     10.93855         0.005381      0.000057      0.005401
      3.26644      6.10690      7.81325         0.001842     -0.000622      0.001220
      3.26644     -3.26644      4.68795        -0.000377      0.000267     -0.001590
      7.95311     -3.26644      7.81325        -0.000101      0.000212      0.001927
      7.95311     -3.26644     10.93855         0.001542     -0.004673      0.007221
      7.95311     -3.26644     14.06385        -0.039426      0.033206     -0.006745
      7.95311      6.10690     10.93855        -0.006618      0.003883     -0.001384
      9.35670     -4.68667     14.05275         0.168582     -0.030970      0.153190
      0.00000      4.68667      4.68795         0.017953      0.007485     -0.027560
      0.00000      4.68667      7.81325         0.002020      0.001100     -0.006213
      0.00000     -4.68667      4.68795         0.018385      0.007595     -0.027647
      4.68667     -4.68667      7.81325        -0.009561      0.000343      0.000793
      4.68667     -4.68667     10.93855        -0.010620      0.000863     -0.007283
      4.68667      4.68667      7.81325        -0.009583      0.000371      0.000942
      4.68667      4.68667     10.93855        -0.001996     -0.001598      0.005711
      0.00000      0.00000      7.81325         0.005196      0.000305      0.000885
      0.00000      0.00000     10.93855         0.005966     -0.004691      0.001004
      0.00000      0.00000      1.56265         0.005209      0.000381      0.000853
      0.00000     -0.00000      4.68795         0.003513      0.003940     -0.002567
      4.68667     -0.00000      7.81325        -0.002734     -0.002692      0.000887
      4.68667      0.00000     10.93855        -0.003451      0.000269     -0.000097
      4.68667      0.00000     14.06385        -0.005608      0.004761     -0.000570
      4.68667      0.00000      4.68795        -0.003412      0.000213     -0.000081
      2.34333     -7.03000      6.25060        -0.003458      0.007969      0.017534
      2.34333      2.34333      3.12530        -0.011353      0.015827     -0.012028
      2.34333      2.34333      6.25060        -0.002950      0.001595     -0.005167
      2.34333      2.34333      9.37590         0.000395     -0.001753     -0.000472
      7.03000      2.34333     12.50120         0.000248      0.001604     -0.000357
      7.03000     -7.03000      9.37590        -0.002845     -0.001538     -0.005360
      7.03000      2.34333      6.25060        -0.017256     -0.021921     -0.003244
      7.03000      2.34333      9.37590         0.002551     -0.002052      0.008771
      2.34333     -2.34333      6.25060         0.002314     -0.002246      0.008744
      2.34333     -2.34333      9.37590        -0.017172     -0.021679     -0.003164
      2.34333      7.03000      6.25060        -0.002830     -0.001480     -0.005410
      2.34333     -2.34333      3.12530         0.000278      0.001608     -0.000306
      7.03000     -2.34333      6.25060         0.000396     -0.001738     -0.000543
      7.03000     -2.34333      9.37590        -0.002982      0.001616     -0.005191
      7.03000     -2.34333     12.50120        -0.011388      0.015967     -0.011919
      7.03000      7.03000      9.37590        -0.003370      0.007934      0.017483
 -----------------------------------------------------------------------------------
    total drift:                                0.000469      0.000015     -0.002777
```

## Frequencies at the wave vectors that the supercell holds, in THz

(0.000, 0.500, 0.500): 1.95 1.95 2.76 2.76 4.84 4.84 5.23 5.23 7.78 7.78 8.84 8.84 10.22 10.22 12.10 12.10 14.90 14.90

(0.500, 0.500, 0.500): 2.05 2.05 4.63 4.63 5.27 5.27 5.40 5.40 7.53 7.53 9.55 9.55 10.94 10.94 11.29 11.29 14.75 14.75

(0.250, 0.250, −0.250): 2.20 3.23 3.40 4.14 4.72 5.54 5.69 5.90 6.69 7.38 8.71 9.51 9.57 10.89 11.74 12.89 14.27 15.37

(0.000, 0.500, 0.000): 2.60 2.60 3.27 3.27 4.96 4.96 5.48 5.48 7.55 7.55 7.62 7.62 10.35 10.35 11.34 11.34 15.81 15.81

(0.500, 0.500, 0.000): 2.92 2.92 4.20 4.20 4.91 4.91 5.00 5.00 8.45 8.45 8.60 8.60 10.70 10.70 13.07 13.07 14.17 14.17

(0.500, 0.000, 0.000): 3.19 3.19 4.89 4.89 5.22 5.22 5.25 5.25 7.73 7.73 10.50 10.50 11.20 11.20 11.30 11.30 14.30 14.30

Further known sources of error: the phonons' missing dipole–dipole term.
